# Searches of neighbouring compositions: Sr3V5F26

DFT here is VASP in r²SCAN+rVV10. “The potential” is a learned interatomic potential.

SrV4F18, as DFT relaxed it:
P21/c; a 8.062, b 8.337, c 10.059, α 90.0, β 113.3, γ 90.0
Sr 2c 0.000 0.500 0.000
V 4e 0.335 0.776 0.870
V 4e 0.698 0.648 0.231
F 4e 0.591 0.066 0.659
F 4e 0.857 0.318 0.112
F 4e 0.691 0.460 0.566
F 4e 0.457 0.346 0.662
F 4e 0.202 0.808 0.681
F 4e 0.771 0.848 0.298
F 4e 0.862 0.551 0.371
F 4e 0.490 0.724 0.076
F 4e 0.811 0.651 0.108
Sr has 8 F at 2.44–2.53 Å; V has 6 F at 1.70–2.00 Å.

The relaxation of SrV4F18 on the coarser k-mesh, printed by the script:
step   energy/eV  volume/Å³  force/(eV/Å)  pressure/GPa  cycles
   1  -418.80598    625.506        0.4161         1.051      23
   2  -418.80076    613.077        0.4015         1.575      16
   3  -418.84906    621.869        0.0726        -0.125      18
   4  -418.84725    620.582        0.0504        -0.178      15
   5  -418.85339    620.868        0.0225         0.052      16

VASP's OSZICAR for SrV4F18, on the final 3×3×3 k-mesh:
       N       E                     dE             d eps       ncg     rms          rms(c)
DAV:   1     0.106558892654E+05    0.10656E+05   -0.17828E+05 10600   0.204E+03
DAV:   2     0.208822205324E+04   -0.85677E+04   -0.82040E+04 13496   0.121E+03
DAV:   3    -0.146467390351E+03   -0.22347E+04   -0.20661E+04 18624   0.680E+02
DAV:   4    -0.606257504052E+03   -0.45979E+03   -0.44417E+03 18928   0.384E+02
DAV:   5    -0.661095550835E+03   -0.54838E+02   -0.53534E+02 19112   0.129E+02
DAV:   6    -0.668562839146E+03   -0.74673E+01   -0.71967E+01 18768   0.441E+01    0.624E+01
DAV:   7    -0.433761171670E+03    0.23480E+03   -0.14632E+02 17384   0.860E+01    0.357E+01
DAV:   8    -0.417394866329E+03    0.16366E+02   -0.11367E+02 18480   0.741E+01    0.260E+01
DAV:   9    -0.418283090709E+03   -0.88822E+00   -0.15622E+01 18200   0.391E+01    0.240E+01
DAV:  10    -0.418324190167E+03   -0.41099E-01   -0.13724E+00 19184   0.992E+00    0.217E+01
DAV:  11    -0.419095106013E+03   -0.77092E+00   -0.26751E+00 17376   0.235E+01    0.906E+00
DAV:  12    -0.418798464325E+03    0.29664E+00   -0.78429E-01 18856   0.934E+00    0.218E+00
DAV:  13    -0.418834268049E+03   -0.35804E-01   -0.27643E-01 19200   0.426E+00    0.185E+00
DAV:  14    -0.418867054618E+03   -0.32787E-01   -0.93944E-02 18656   0.422E+00    0.160E+00
DAV:  15    -0.418855980556E+03    0.11074E-01   -0.56628E-02 18296   0.349E+00    0.426E-01
DAV:  16    -0.418856371053E+03   -0.39050E-03   -0.82850E-03 19200   0.933E-01    0.292E-01
DAV:  17    -0.418856959029E+03   -0.58798E-03   -0.24891E-03 18616   0.481E-01    0.163E-01
DAV:  18    -0.418857105735E+03   -0.14671E-03   -0.69915E-04 18912   0.221E-01    0.997E-02
DAV:  19    -0.418857078066E+03    0.27669E-04   -0.11052E-04 11032   0.144E-01    0.641E-02
DAV:  20    -0.418857056014E+03    0.22052E-04   -0.74419E-05 11240   0.851E-02    0.332E-02
DAV:  21    -0.418857049020E+03    0.69941E-05   -0.24750E-05  7032   0.562E-02
   1 F= -.41885705E+03 E0= -.41885705E+03  d E =-.300364E-70  mag=     8.0002

SrV3F13, as DFT relaxed it:
P-1; a 5.378, b 8.075, c 10.827, α 104.4, β 90.1, γ 92.2
Sr 2i 0.791 0.348 0.701
V 2i 0.736 0.748 0.045
V 2i 0.229 0.783 0.821
V 2i 0.736 0.793 0.589
F 2i 0.411 0.743 0.963
F 2i 0.426 0.308 0.823
F 2i 0.776 0.542 0.948
F 2i 0.329 0.020 0.884
F 2i 0.917 0.830 0.917
F 2i 0.548 0.750 0.733
F 2i 0.140 0.557 0.762
F 2i 0.981 0.224 0.861
F 2i 0.059 0.839 0.684
F 2i 0.690 0.013 0.651
F 2i 0.452 0.749 0.494
F 2i 0.908 0.808 0.447
F 2i 0.200 0.429 0.434
Sr has 8 F at 2.42–2.74 Å; V has 6 F at 1.75–1.99 Å.

The relaxation of SrV3F13 on the coarser k-mesh, printed by the script:
step   energy/eV  volume/Å³  force/(eV/Å)  pressure/GPa  cycles
   1  -322.79024    466.808        0.5747         0.858      32
   2  -322.82452    457.531        0.5985         1.117      21
   3  -322.88391    452.332        0.1822         0.056      20
   4  -322.89386    455.575        0.1987        -0.281      21
   5  -322.90202     455.86        0.1014         0.098      20
   6  -322.90452    456.899        0.0691          0.08      21
   7  -322.91002    455.109        0.0263         0.043      16

VASP's OSZICAR for SrV3F13, on the final 4×3×2 k-mesh:
       N       E                     dE             d eps       ncg     rms          rms(c)
DAV:   1     0.778357759362E+04    0.77836E+04   -0.13380E+05 11056   0.204E+03
DAV:   2     0.143348969664E+04   -0.63501E+04   -0.60931E+04 14224   0.119E+03
DAV:   3    -0.148772057487E+03   -0.15823E+04   -0.14664E+04 19248   0.642E+02
DAV:   4    -0.460878083261E+03   -0.31211E+03   -0.30224E+03 19904   0.365E+02
DAV:   5    -0.497369646736E+03   -0.36492E+02   -0.35550E+02 20080   0.115E+02
DAV:   6    -0.502367500087E+03   -0.49979E+01   -0.48143E+01 19848   0.435E+01    0.516E+01
DAV:   7    -0.331834410057E+03    0.17053E+03   -0.11432E+02 18112   0.804E+01    0.293E+01
DAV:   8    -0.320849364002E+03    0.10985E+02   -0.68354E+01 19320   0.583E+01    0.233E+01
DAV:   9    -0.322242884526E+03   -0.13935E+01   -0.83530E+00 19560   0.262E+01    0.234E+01
DAV:  10    -0.322053117819E+03    0.18977E+00   -0.13263E+00 19776   0.117E+01    0.190E+01
DAV:  11    -0.322399302064E+03   -0.34618E+00   -0.31130E-01 19432   0.509E+00    0.166E+01
DAV:  12    -0.322350808918E+03    0.48493E-01   -0.22079E+00 18384   0.164E+01    0.534E+00
DAV:  13    -0.322663814295E+03   -0.31301E+00   -0.58944E-01 19464   0.661E+00    0.341E+00
DAV:  14    -0.322894081565E+03   -0.23027E+00   -0.14922E-01 19888   0.513E+00    0.247E+00
DAV:  15    -0.322905646294E+03   -0.11565E-01   -0.57600E-02 19520   0.250E+00    0.154E+00
DAV:  16    -0.322904384822E+03    0.12615E-02   -0.26509E-02 20008   0.200E+00    0.687E-01
DAV:  17    -0.322907695064E+03   -0.33102E-02   -0.72427E-03 19744   0.791E-01    0.577E-01
DAV:  18    -0.322908637604E+03   -0.94254E-03   -0.26309E-03 19656   0.693E-01    0.361E-01
DAV:  19    -0.322909498716E+03   -0.86111E-03   -0.24397E-03 19440   0.539E-01    0.218E-01
DAV:  20    -0.322910010777E+03   -0.51206E-03   -0.10136E-03 19704   0.308E-01    0.177E-01
DAV:  21    -0.322910336746E+03   -0.32597E-03   -0.37617E-04 19256   0.205E-01    0.131E-01
DAV:  22    -0.322910578972E+03   -0.24223E-03   -0.22206E-04 11728   0.173E-01    0.106E-01
DAV:  23    -0.322910840945E+03   -0.26197E-03   -0.47552E-04 17448   0.189E-01    0.882E-02
DAV:  24    -0.322910979522E+03   -0.13858E-03   -0.18977E-04 11464   0.125E-01    0.742E-02
DAV:  25    -0.322911108196E+03   -0.12867E-03   -0.64489E-04 15920   0.243E-01    0.628E-02
DAV:  26    -0.322911215433E+03   -0.10724E-03   -0.34662E-04 12840   0.118E-01    0.491E-02
DAV:  27    -0.322911253194E+03   -0.37761E-04   -0.42550E-05  9808   0.772E-02    0.333E-02
DAV:  28    -0.322911276498E+03   -0.23303E-04   -0.75294E-05 10144   0.897E-02    0.281E-02
DAV:  29    -0.322911289997E+03   -0.13499E-04   -0.98934E-05 12064   0.769E-02    0.238E-02
DAV:  30    -0.322911296932E+03   -0.69356E-05   -0.87676E-05 11632   0.774E-02
   1 F= -.32291130E+03 E0= -.32291130E+03  d E =-.132170E-11  mag=     7.9998

Sr2VF8, as DFT relaxed it:
C2/m; a 9.922, b 7.478, c 4.673, α 90.0, β 110.3, γ 90.0
Sr 4i 0.337 0.500 0.138
V 2d 0.000 0.500 0.500
F 4i 0.406 0.500 0.689
F 4i 0.110 0.500 0.272
F 8j 0.877 0.327 0.246
Sr has 8 F at 2.39–2.60 Å; V has 6 F at 1.77–1.89 Å.

The relaxation of Sr2VF8 on the coarser k-mesh, printed by the script:
step   energy/eV  volume/Å³  force/(eV/Å)  pressure/GPa  cycles
   1  -119.18707    162.289        0.3128         0.715      22
   2  -119.17595    165.556        0.2986        -0.573      16
   3  -119.19216    162.607        0.0351         0.063      13
   4  -119.19221    162.595        0.0268        -0.013      15
   5  -119.19241    162.621        0.0014         0.083      13

VASP's OSZICAR for Sr2VF8, on the final 5×4×4 k-mesh:
       N       E                     dE             d eps       ncg     rms          rms(c)
DAV:   1     0.171396604502E+04    0.17140E+04   -0.47365E+04  7017   0.177E+03
DAV:   2     0.114333211260E+03   -0.15996E+04   -0.14798E+04 10253   0.104E+03
DAV:   3    -0.160340392813E+03   -0.27467E+03   -0.26860E+03 12392   0.402E+02
DAV:   4    -0.174715278043E+03   -0.14375E+02   -0.14212E+02 12128   0.104E+02
DAV:   5    -0.175271220290E+03   -0.55594E+00   -0.54757E+00 10886   0.182E+01
DAV:   6    -0.175335047604E+03   -0.63827E-01   -0.63297E-01 11359   0.682E+00    0.281E+01
DAV:   7    -0.121780002245E+03    0.53555E+02   -0.29677E+01 11283   0.562E+01    0.153E+01
DAV:   8    -0.119031676218E+03    0.27483E+01   -0.13232E+01 11854   0.412E+01    0.114E+01
DAV:   9    -0.119111643793E+03   -0.79968E-01   -0.95825E-01 11781   0.950E+00    0.994E+00
DAV:  10    -0.119118821695E+03   -0.71779E-02   -0.54222E-01 11192   0.765E+00    0.375E+00
DAV:  11    -0.119161792417E+03   -0.42971E-01   -0.91905E-02 10804   0.392E+00    0.264E+00
DAV:  12    -0.119176751116E+03   -0.14959E-01   -0.14942E-02 11726   0.153E+00    0.196E+00
DAV:  13    -0.119192831070E+03   -0.16080E-01   -0.29923E-02 10106   0.214E+00    0.917E-01
DAV:  14    -0.119191576929E+03    0.12541E-02   -0.12155E-02 11678   0.148E+00    0.511E-01
DAV:  15    -0.119192175871E+03   -0.59894E-03   -0.15401E-03 10799   0.362E-01    0.171E-01
DAV:  16    -0.119192212493E+03   -0.36622E-04   -0.15692E-04 12203   0.163E-01    0.206E-01
DAV:  17    -0.119192215612E+03   -0.31195E-05   -0.67558E-05 11776   0.923E-02    0.673E-02
DAV:  18    -0.119192214866E+03    0.74599E-06   -0.63508E-06  6118   0.462E-02
   1 F= -.11919221E+03 E0= -.11919221E+03  d E =-.527294E-25  mag=     1.0002

SrV2F11, as DFT relaxed it:
P-1; a 4.910, b 7.114, c 11.384, α 78.0, β 79.5, γ 75.1
Sr 2i 0.075 0.276 0.901
V 2i 0.644 0.204 0.631
V 2i 0.410 0.775 0.845
F 2i 0.378 0.382 0.705
F 2i 0.767 0.614 0.830
F 2i 0.380 0.161 0.565
F 2i 0.471 0.806 0.997
F 2i 0.259 0.561 0.925
F 2i 0.768 0.355 0.508
F 2i 0.123 0.755 0.276
F 2i 0.133 0.019 0.390
F 2i 0.652 0.222 0.298
F 2i 0.042 0.927 0.894
F 2i 0.495 0.968 0.212
Sr has 10 F at 2.47–2.88 Å; V has 6 F at 1.70–2.06 Å.

The relaxation of SrV2F11 on the coarser k-mesh, printed by the script:
step   energy/eV  volume/Å³  force/(eV/Å)  pressure/GPa  cycles
   1  -257.67906    378.442        0.3053         0.918       5
   2  -257.68626    370.923        0.3193         1.376      15
   3   -257.7029    373.123        0.0775        -0.152      15
   4  -257.69751     373.91         0.117          -0.5      14
   5  -257.70871     372.36        0.0337         0.111      15

VASP's OSZICAR for SrV2F11, on the final 5×4×2 k-mesh:
       N       E                     dE             d eps       ncg     rms          rms(c)
DAV:   1     0.599234060138E+04    0.59923E+04   -0.10962E+05 13888   0.200E+03
DAV:   2     0.947261995259E+03   -0.50451E+04   -0.48446E+04 17804   0.114E+03
DAV:   3    -0.185900540005E+03   -0.11332E+04   -0.10437E+04 24184   0.563E+02
DAV:   4    -0.387358581400E+03   -0.20146E+03   -0.19577E+03 25624   0.310E+02
DAV:   5    -0.408866850052E+03   -0.21508E+02   -0.21078E+02 25616   0.918E+01
DAV:   6    -0.411514724361E+03   -0.26479E+01   -0.25782E+01 25632   0.390E+01    0.488E+01
DAV:   7    -0.268898886532E+03    0.14262E+03   -0.69581E+01 23592   0.842E+01    0.291E+01
DAV:   8    -0.260990537788E+03    0.79083E+01   -0.69975E+01 24816   0.927E+01    0.281E+01
DAV:   9    -0.257975226572E+03    0.30153E+01   -0.12412E+01 24128   0.577E+01    0.210E+01
DAV:  10    -0.257728399116E+03    0.24683E+00   -0.11784E+00 25112   0.830E+00    0.205E+01
DAV:  11    -0.258004566978E+03   -0.27617E+00   -0.43054E-01 24560   0.675E+00    0.211E+01
DAV:  12    -0.258581080637E+03   -0.57651E+00   -0.65631E-01 24816   0.694E+00    0.189E+01
DAV:  13    -0.258985483847E+03   -0.40440E+00   -0.11495E+00 22984   0.949E+00    0.144E+01
DAV:  14    -0.258062051013E+03    0.92343E+00   -0.73406E-01 24824   0.944E+00    0.110E+01
DAV:  15    -0.257695084228E+03    0.36697E+00   -0.67186E-01 22920   0.747E+00    0.749E+00
DAV:  16    -0.257668126895E+03    0.26957E-01   -0.43350E-01 25360   0.402E+00    0.441E+00
DAV:  17    -0.257729060986E+03   -0.60934E-01   -0.56503E-02 23848   0.265E+00    0.286E+00
DAV:  18    -0.257732377946E+03   -0.33170E-02   -0.14328E-02 23816   0.115E+00    0.264E+00
DAV:  19    -0.257730666029E+03    0.17119E-02   -0.10248E-02 22864   0.966E-01    0.229E+00
DAV:  20    -0.257725503636E+03    0.51624E-02   -0.58022E-03 24416   0.643E-01    0.186E+00
DAV:  21    -0.257711796191E+03    0.13707E-01   -0.45691E-02 24224   0.218E+00    0.578E-01
DAV:  22    -0.257711662779E+03    0.13341E-03   -0.89278E-03 25552   0.674E-01    0.356E-01
DAV:  23    -0.257711223834E+03    0.43895E-03   -0.20095E-03 24752   0.383E-01    0.228E-01
DAV:  24    -0.257711023704E+03    0.20013E-03   -0.78124E-04 24768   0.259E-01    0.211E-01
DAV:  25    -0.257710980185E+03    0.43518E-04   -0.45724E-04 22648   0.170E-01    0.266E-01
DAV:  26    -0.257710965616E+03    0.14569E-04   -0.45925E-05 13760   0.698E-02    0.172E-01
DAV:  27    -0.257710959686E+03    0.59301E-05   -0.20732E-05 11696   0.632E-02
   1 F= -.25771096E+03 E0= -.25771096E+03  d E =-.115364E-24  mag=     2.0001

SrV2F12, as DFT relaxed it:
P-1; a 4.611, b 4.637, c 8.802, α 79.4, β 89.7, γ 82.1
Sr 1h 0.500 0.500 0.500
V 2i 0.906 0.189 0.226
F 2i 0.136 0.849 0.283
F 2i 0.337 0.473 0.787
F 2i 0.255 0.911 0.927
F 2i 0.043 0.302 0.404
F 2i 0.828 0.644 0.879
F 2i 0.630 0.033 0.361
Sr has 12 F at 2.62–2.73 Å; V has 6 F at 1.71–1.87 Å.

The relaxation of SrV2F12 on the coarser k-mesh, printed by the script:
step   energy/eV  volume/Å³  force/(eV/Å)  pressure/GPa  cycles
   1  -133.20392    245.671        0.6199         -2.46       8
   2  -133.23497    240.789        0.6146        -2.439      12
   3  -133.29348     231.85        0.5975        -2.359      12
   4  -133.33933    224.736        0.5755        -2.172      13
   5  -133.38196    218.724        0.5852        -2.015      13
   6  -133.42696    213.256        0.4955        -1.565      12
   7  -133.47247    207.381        0.3832        -1.073      13
   8  -133.50399     201.67        0.2341         0.761      12
   9   -133.4888     198.72        0.4152        -0.707      12
  10  -133.51438    203.251        0.1939         0.186      12
  11  -133.51722    203.473        0.1692        -0.673      12
  12  -133.52353    200.294        0.1532         0.207      11
  13  -133.52896    201.299        0.1599         0.488      11
  14  -133.53803    200.938        0.1351         0.293      12
  15  -133.55158    200.391        0.1433         0.008      12
  16  -133.56145    199.419        0.2027        -0.077      11
  17  -133.57389    199.269        0.2775        -0.183      11
  18  -133.58978    198.414        0.4393        -0.249      12
  19  -133.61182    199.174         0.415        -0.256      12
  20  -133.63076    198.621        0.3429        -0.198      12
  21  -133.63783    196.009        0.4994         0.752      12
  22  -133.64945    197.025        0.2273         0.031      11
  23   -133.6636    197.749        0.4367         -0.75      13
  24  -133.66698    196.474        0.2985         1.013      12
  25  -133.69539    196.019        0.2214         0.597      11
  26  -133.72386    192.828        0.1844         0.015      12
  27  -133.74728    191.241        0.2416        -0.025      12
  28  -133.77749    189.183        0.2819        -0.058      11
  29  -133.81091    188.117        0.3659        -0.037      12
  30  -133.84171    186.589        0.3801        -0.056      11
  31  -133.86906    186.365        0.3821        -0.283      12
  32   -133.8885    185.502        0.3917         0.379      12
  33  -133.88077    185.702        0.3175        -0.708      11
  34  -133.89929    183.498        0.1938         0.328      11
  35  -133.90227    185.018        0.1932        -0.034      12
  36  -133.91009    183.837        0.2051          0.03      11
  37  -133.91051    183.975          0.09         0.089      11
  38  -133.91336    184.009        0.0906         0.012      12
  39  -133.91343    183.732        0.0639        -0.082      13
  40  -133.91166    182.423         0.041         0.304      14
  41  -133.91349    183.201        0.0335         0.075      13

VASP's OSZICAR for SrV2F12, on the final 5×5×3 k-mesh:
       N       E                     dE             d eps       ncg     rms          rms(c)
DAV:   1    -0.150698041352E+03   -0.15070E+03   -0.33879E+01 11824   0.160E+02    0.224E+01
DAV:   2    -0.136856892587E+03    0.13841E+02   -0.27302E+01 11752   0.115E+02    0.153E+01
DAV:   3    -0.134892960013E+03    0.19639E+01   -0.79825E+00 11856   0.787E+01    0.679E+00
DAV:   4    -0.134067587708E+03    0.82537E+00   -0.14473E+00 11512   0.226E+01    0.335E+00
DAV:   5    -0.134201319400E+03   -0.13373E+00   -0.10273E+00 11064   0.247E+01    0.318E+00
DAV:   6    -0.133960914231E+03    0.24041E+00   -0.47341E-01 11440   0.133E+01    0.181E+00
DAV:   7    -0.133919688299E+03    0.41226E-01   -0.11146E-01 11728   0.519E+00    0.803E-01
DAV:   8    -0.133919278049E+03    0.41025E-03   -0.16147E-02 10384   0.101E+00    0.624E-01
DAV:   9    -0.133917465419E+03    0.18126E-02   -0.13503E-02 11528   0.278E+00    0.367E-01
DAV:  10    -0.133916004809E+03    0.14606E-02   -0.50069E-03 11248   0.189E+00    0.181E-01
DAV:  11    -0.133916114619E+03   -0.10981E-03   -0.90164E-04 11184   0.392E-01    0.127E-01
DAV:  12    -0.133915964860E+03    0.14976E-03   -0.33859E-04 11040   0.543E-01    0.597E-02
DAV:  13    -0.133915956614E+03    0.82461E-05   -0.19996E-04 10904   0.133E-01    0.256E-02
DAV:  14    -0.133915951140E+03    0.54735E-05   -0.92545E-06  6072   0.749E-02    0.926E-03
DAV:  15    -0.133915951740E+03   -0.59978E-06   -0.82226E-06  4320   0.585E-02
   1 F= -.13391595E+03 E0= -.13391595E+03  d E =-.395370E-15

VF3, as DFT relaxed it:
C2/c; a 8.523, b 4.978, c 5.287, α 90.0, β 121.9, γ 90.0
V 4c 0.250 0.250 0.000
F 8f 0.685 0.072 0.753
F 4e 0.500 0.381 0.250
V has 6 F at 1.91–1.96 Å.

The relaxation of VF3 on the coarser k-mesh, printed by the script:
step  energy/eV  volume/Å³  force/(eV/Å)  pressure/GPa  cycles
   1  -74.91657    100.209        0.2013        -1.069      34
   2  -74.93241     98.215        0.1851        -0.848      23
   3  -74.94459     95.872        0.2135        -1.085      17
   4  -74.95041     94.188        0.1821         0.733      26
   5  -74.95819     95.958        0.0312         0.086      24
   6  -74.95929      95.21        0.0131        -0.014      14

VASP's OSZICAR for VF3, on the final 6×6×5 k-mesh:
       N       E                     dE             d eps       ncg     rms          rms(c)
DAV:   1     0.174930812783E+04    0.17493E+04   -0.35602E+04 19472   0.204E+03
DAV:   2     0.199985178273E+03   -0.15493E+04   -0.14745E+04 25231   0.116E+03
DAV:   3    -0.908010941895E+02   -0.29079E+03   -0.27663E+03 33122   0.519E+02
DAV:   4    -0.113779150698E+03   -0.22978E+02   -0.22347E+02 34000   0.176E+02
DAV:   5    -0.114780284205E+03   -0.10011E+01   -0.94602E+00 33064   0.323E+01
DAV:   6    -0.114885709304E+03   -0.10543E+00   -0.10064E+00 33838   0.839E+00    0.227E+01
DAV:   7    -0.767483408634E+02    0.38137E+02   -0.29787E+01 27869   0.730E+01    0.142E+01
DAV:   8    -0.744498178143E+02    0.22985E+01   -0.18002E+01 34152   0.612E+01    0.906E+00
DAV:   9    -0.746593145492E+02   -0.20950E+00   -0.60547E-01 30776   0.106E+01    0.807E+00
DAV:  10    -0.748450801174E+02   -0.18577E+00   -0.20083E+00 32280   0.141E+01    0.290E+00
DAV:  11    -0.748855937655E+02   -0.40514E-01   -0.93989E-02 33377   0.470E+00    0.264E+00
DAV:  12    -0.749298034860E+02   -0.44210E-01   -0.19140E-01 32348   0.460E+00    0.142E+00
DAV:  13    -0.749464616518E+02   -0.16658E-01   -0.17125E-02 33834   0.162E+00    0.817E-01
DAV:  14    -0.749543531175E+02   -0.78915E-02   -0.15385E-02 32278   0.147E+00    0.439E-01
DAV:  15    -0.749571824817E+02   -0.28294E-02   -0.99725E-03 33036   0.101E+00    0.211E-01
DAV:  16    -0.749576841944E+02   -0.50171E-03   -0.15029E-03 33524   0.541E-01    0.152E-01
DAV:  17    -0.749580909028E+02   -0.40671E-03   -0.24277E-03 33537   0.355E-01    0.123E-01
DAV:  18    -0.749582618434E+02   -0.17094E-03   -0.89567E-04 27154   0.201E-01    0.112E-01
DAV:  19    -0.749585974054E+02   -0.33556E-03   -0.71197E-03 32390   0.523E-01    0.992E-02
DAV:  20    -0.749587725570E+02   -0.17515E-03   -0.14098E-03 33790   0.266E-01    0.816E-02
DAV:  21    -0.749588789192E+02   -0.10636E-03   -0.99809E-04 25907   0.223E-01    0.618E-02
DAV:  22    -0.749589788829E+02   -0.99964E-04   -0.19348E-03 32123   0.279E-01    0.446E-02
DAV:  23    -0.749590599015E+02   -0.81019E-04   -0.99658E-04 23387   0.204E-01    0.303E-02
DAV:  24    -0.749591063911E+02   -0.46490E-04   -0.12959E-03 29395   0.217E-01    0.240E-02
DAV:  25    -0.749591351296E+02   -0.28739E-04   -0.50422E-04 21413   0.141E-01    0.182E-02
DAV:  26    -0.749591390113E+02   -0.38817E-05   -0.11156E-03 26347   0.199E-01    0.151E-02
DAV:  27    -0.749591417554E+02   -0.27441E-05   -0.71302E-04 24930   0.170E-01    0.102E-02
DAV:  28    -0.749591572350E+02   -0.15480E-04   -0.21899E-05 19987   0.510E-02    0.501E-03
DAV:  29    -0.749591608481E+02   -0.36130E-05   -0.68337E-05 14468   0.627E-02    0.389E-03
DAV:  30    -0.749591603441E+02    0.50398E-06   -0.10226E-04 16979   0.655E-02    0.368E-03
DAV:  31    -0.749591626546E+02   -0.23105E-05   -0.11885E-05 14269   0.363E-02
   1 F= -.74959163E+02 E0= -.74959163E+02  d E =-.601248E-12  mag=     4.0000

V2F7, as DFT relaxed it:
C2/m; a 9.527, b 10.787, c 6.187, α 90.0, β 130.3, γ 90.0
V 2b 0.500 0.000 0.000
V 2c 0.000 0.000 0.500
V 4f 0.750 0.750 0.500
F 8j 0.248 0.220 0.223
F 8j 0.436 0.873 0.726
F 8j 0.564 0.375 0.357
F 4i 0.253 0.000 0.858
V has 6 F at 1.74–1.95 Å.

The relaxation of V2F7 on the coarser k-mesh, printed by the script:
step   energy/eV  volume/Å³  force/(eV/Å)  pressure/GPa  cycles
   1  -160.09873    250.437         0.357        -1.834      30
   2   -160.1133    245.439        0.3499        -1.437      16
   3  -160.13587    239.877        0.0473         0.327      19
   4  -160.13812    243.107        0.0274        -0.068      18
   5  -160.13876    242.391        0.0088        -0.098      13

VASP's OSZICAR for V2F7, on the final 5×4×4 k-mesh:
       N       E                     dE             d eps       ncg     rms          rms(c)
DAV:   1     0.427807185169E+04    0.42781E+04   -0.72480E+04 11632   0.205E+03
DAV:   2     0.771169318952E+03   -0.35069E+04   -0.33632E+04 15440   0.122E+03
DAV:   3    -0.946464174215E+02   -0.86582E+03   -0.81057E+03 20548   0.660E+02
DAV:   4    -0.238632413262E+03   -0.14399E+03   -0.13924E+03 20928   0.324E+02
DAV:   5    -0.253264296375E+03   -0.14632E+02   -0.14192E+02 21024   0.944E+01
DAV:   6    -0.255094471889E+03   -0.18302E+01   -0.17366E+01 20888   0.374E+01    0.372E+01
DAV:   7    -0.165944207306E+03    0.89150E+02   -0.68042E+01 19296   0.830E+01    0.263E+01
DAV:   8    -0.162575314466E+03    0.33689E+01   -0.36669E+01 20504   0.462E+01    0.312E+01
DAV:   9    -0.159861576180E+03    0.27137E+01   -0.13018E+01 20632   0.454E+01    0.223E+01
DAV:  10    -0.159269308352E+03    0.59227E+00   -0.57265E+00 20000   0.274E+01    0.147E+01
DAV:  11    -0.159535862857E+03   -0.26655E+00   -0.52669E-01 20424   0.772E+00    0.130E+01
DAV:  12    -0.159995904753E+03   -0.46004E+00   -0.24162E+00 20144   0.880E+00    0.137E+01
DAV:  13    -0.159928396675E+03    0.67508E-01   -0.15341E+00 19608   0.177E+01    0.726E+00
DAV:  14    -0.159960591161E+03   -0.32194E-01   -0.36324E-01 20944   0.621E+00    0.529E+00
DAV:  15    -0.160062566946E+03   -0.10198E+00   -0.35312E-01 20200   0.602E+00    0.385E+00
DAV:  16    -0.160120214767E+03   -0.57648E-01   -0.26745E-01 20344   0.417E+00    0.234E+00
DAV:  17    -0.160128209075E+03   -0.79943E-02   -0.30468E-02 20840   0.276E+00    0.159E+00
DAV:  18    -0.160136759201E+03   -0.85501E-02   -0.23687E-02 20776   0.254E+00    0.700E-01
DAV:  19    -0.160137806730E+03   -0.10475E-02   -0.65244E-03 20912   0.919E-01    0.458E-01
DAV:  20    -0.160138239688E+03   -0.43296E-03   -0.21540E-03 21072   0.700E-01    0.249E-01
DAV:  21    -0.160138369317E+03   -0.12963E-03   -0.69565E-04 19848   0.370E-01    0.176E-01
DAV:  22    -0.160138389582E+03   -0.20265E-04   -0.29101E-04 19720   0.191E-01    0.130E-01
DAV:  23    -0.160138431750E+03   -0.42168E-04   -0.24066E-04 17744   0.204E-01    0.879E-02
DAV:  24    -0.160138488249E+03   -0.56499E-04   -0.15959E-04 16592   0.139E-01    0.674E-02
DAV:  25    -0.160138571079E+03   -0.82830E-04   -0.25452E-04 15872   0.147E-01    0.430E-02
DAV:  26    -0.160138629552E+03   -0.58473E-04   -0.28327E-04 16576   0.130E-01    0.319E-02
DAV:  27    -0.160138661502E+03   -0.31950E-04   -0.22929E-04 15216   0.106E-01    0.299E-02
DAV:  28    -0.160138671536E+03   -0.10034E-04   -0.11092E-04 14232   0.725E-02    0.267E-02
DAV:  29    -0.160138605729E+03    0.65807E-04   -0.10788E-03 17028   0.222E-01    0.291E-02
DAV:  30    -0.160138724382E+03   -0.11865E-03   -0.33940E-04 18196   0.122E-01    0.196E-02
DAV:  31    -0.160138700637E+03    0.23745E-04   -0.30921E-05 12188   0.531E-02    0.898E-03
DAV:  32    -0.160138700509E+03    0.12862E-06   -0.31897E-06  7016   0.336E-02
   1 F= -.16013870E+03 E0= -.16013870E+03  d E =-.707964E-18  mag=     6.0000

VF5, as DFT relaxed it:
Pnma; a 7.331, b 5.378, c 15.785, α 90.0, β 90.0, γ 90.0
V 4c 0.457 0.750 0.858
V 4c 0.104 0.250 0.879
F 8d 0.395 0.014 0.121
F 4c 0.240 0.750 0.462
F 4c 0.482 0.750 0.277
F 8d 0.528 0.986 0.416
F 8d 0.230 0.999 0.331
F 4c 0.150 0.250 0.456
F 4c 0.021 0.250 0.250
V has 6 F at 1.70–1.97 Å.

The relaxation of VF5 on the coarser k-mesh, printed by the script:
step   energy/eV  volume/Å³  force/(eV/Å)  pressure/GPa  cycles
   1  -380.31568    642.872        0.4765        -2.719      10
   2  -380.34868    630.096         0.464        -2.436      13
   3  -380.42682    620.015        0.2415        -1.018      13
   4  -380.44041    626.152        0.1212         0.256      12
   5  -380.45122    622.334        0.0121        -0.067      13

VASP's OSZICAR for VF5, on the final 4×3×2 k-mesh:
       N       E                     dE             d eps       ncg     rms          rms(c)
DAV:   1    -0.385477101492E+03   -0.38548E+03   -0.10659E+01 10356   0.471E+01    0.163E+01
DAV:   2    -0.385435521977E+03    0.41580E-01   -0.14447E+01  9904   0.666E+01    0.200E+01
DAV:   3    -0.380480484511E+03    0.49550E+01   -0.31534E+00  9400   0.444E+01    0.208E+00
DAV:   4    -0.380464058134E+03    0.16426E-01   -0.43765E-01 10984   0.529E+00    0.130E+00
DAV:   5    -0.380453839894E+03    0.10218E-01   -0.38479E-02 11296   0.272E+00    0.726E-01
DAV:   6    -0.380451860019E+03    0.19799E-02   -0.12582E-02 10920   0.176E+00    0.253E-01
DAV:   7    -0.380452130320E+03   -0.27030E-03   -0.19119E-03 10952   0.475E-01    0.171E-01
DAV:   8    -0.380451900002E+03    0.23032E-03   -0.35883E-04 10024   0.342E-01    0.869E-02
DAV:   9    -0.380451992179E+03   -0.92177E-04   -0.21729E-04  8528   0.233E-01    0.844E-02
DAV:  10    -0.380451965250E+03    0.26929E-04   -0.85970E-05  6560   0.143E-01    0.367E-02
DAV:  11    -0.380451966056E+03   -0.80553E-06   -0.49114E-05  4312   0.621E-02
   1 F= -.38045197E+03 E0= -.38045197E+03  d E =-.435662E-21

SrVF7, as DFT relaxed it:
P-1; a 4.672, b 6.607, c 8.551, α 78.5, β 84.2, γ 73.7
Sr 2i 0.811 0.283 0.614
V 2i 0.360 0.816 0.828
F 2i 0.897 0.937 0.144
F 2i 0.897 0.331 0.107
F 2i 0.619 0.585 0.769
F 2i 0.205 0.884 0.623
F 2i 0.377 0.036 0.261
F 2i 0.495 0.772 0.016
F 2i 0.275 0.390 0.579
Sr has 8 F at 2.40–2.75 Å; V has 6 F at 1.73–1.88 Å.

The relaxation of SrVF7 on the coarser k-mesh, printed by the script:
step   energy/eV  volume/Å³  force/(eV/Å)  pressure/GPa  cycles
   1  -171.68753    253.024        0.3688         1.006      10
   2  -171.68572    247.991        0.3986         1.606      11
   3  -171.71071    249.906        0.0884         0.198      12
   4  -171.71022    249.598        0.0771        -0.055      12
   5  -171.71487    250.334        0.0549        -0.198      12
   6  -171.71706    249.472        0.0486        -0.166      11
   7  -171.71988    247.703        0.0293         0.002      12
   8  -171.72085    247.981        0.0187        -0.033      16

VASP's OSZICAR for SrVF7, on the final 5×4×3 k-mesh:
       N       E                     dE             d eps       ncg     rms          rms(c)
DAV:   1    -0.172461420497E+03   -0.17246E+03   -0.33185E+00 10332   0.285E+01    0.112E+01
DAV:   2    -0.172446942084E+03    0.14478E-01   -0.20635E+00 10148   0.339E+01    0.877E+00
DAV:   3    -0.171770979582E+03    0.67596E+00   -0.75012E-01  9932   0.257E+01    0.405E+00
DAV:   4    -0.171721738843E+03    0.49241E-01   -0.81898E-02 11044   0.548E+00    0.544E-01
DAV:   5    -0.171721551825E+03    0.18702E-03   -0.77111E-03 11333   0.914E-01    0.211E-01
DAV:   6    -0.171721335597E+03    0.21623E-03   -0.13791E-03 10948   0.476E-01    0.842E-02
DAV:   7    -0.171721347969E+03   -0.12372E-04   -0.96024E-05 10000   0.153E-01    0.348E-02
DAV:   8    -0.171721348945E+03   -0.97593E-06   -0.83592E-06  5092   0.550E-02
   1 F= -.17172135E+03 E0= -.17172135E+03  d E =-.266345E-53

The lowest states of the two searches for VF4, in the potential:
group  atoms  Å³/atom  meV/atom
P21/c     10    12.29       0.0
P21/c     10    12.29       0.0
Pbca      20    12.57       1.9
Pbca      20    12.57       1.9
Cmce      10    12.11       2.0
Cmce      10    12.11       2.0
P21/c     10    12.24       2.2
C2/c      20    12.30       3.1
C2/c      20    12.29       3.1
I41/a     20    12.41       3.7
I41/a     20    12.41       3.7
P-1       20    12.24       5.2

The lowest of them:
P21/c; a 5.269, b 4.970, c 5.323, α 90.0, β 118.2, γ 90.0
V 2b 0.500 0.000 0.000
F 4e 0.400 0.193 0.654
F 4e 0.153 0.882 0.860
V has 6 F at 1.72–1.92 Å.

The lowest states of the two searches for SrV4F18, in the potential:
group  atoms  Å³/atom  meV/atom
P21/c     46    13.60       0.0
P1        46    13.76       6.3
P1        46    13.22       6.8
P1        46    13.60       8.8
P1        23    13.96       9.2
P1        46    13.95       9.9
Cc        46    14.37       9.9
P1        46    14.14      15.8
P21       46    14.51      17.2
P1        46    14.09      17.3
P21       46    14.80      17.6
P1        46    14.05      17.7

The lowest of them:
P21/c; a 8.096, b 8.402, c 10.015, α 90.0, β 113.3, γ 90.0
Sr 2c 0.000 0.500 0.000
V 4e 0.337 0.775 0.872
V 4e 0.700 0.648 0.234
F 4e 0.597 0.066 0.665
F 4e 0.854 0.316 0.108
F 4e 0.684 0.455 0.562
F 4e 0.455 0.340 0.660
F 4e 0.203 0.810 0.684
F 4e 0.773 0.846 0.296
F 4e 0.860 0.552 0.376
F 4e 0.493 0.718 0.076
F 4e 0.816 0.646 0.113
Sr has 8 F at 2.45–2.51 Å; V has 6 F at 1.69–1.99 Å.

The lowest states of the two searches for Sr2VF8, in the potential:
group  atoms  Å³/atom  meV/atom
C2/m      11    14.75       0.0
C2/m      11    14.76       0.0
P-1       44    14.77       4.0
P-1       44    14.77       4.0
P-1       44    14.01       7.7
P-1       22    14.18       8.1
Pnna      44    14.59       8.6
Cmcm      22    14.82       9.2
C2221     22    14.82       9.2
Cc        44    14.79       9.2
Cc        22    14.63      11.5
P-1       22    13.16      11.7

The lowest of them:
C2/m; a 9.922, b 7.473, c 4.667, α 90.0, β 110.3, γ 90.0
Sr 4i 0.337 0.500 0.138
V 2d 0.000 0.500 0.500
F 4i 0.406 0.500 0.689
F 4i 0.110 0.500 0.274
F 8j 0.878 0.327 0.246
Sr has 8 F at 2.39–2.60 Å; V has 6 F at 1.76–1.88 Å.

The lowest states of the two searches for SrVF5, in the potential:
group    atoms  Å³/atom  meV/atom
C2/c        14    15.51       0.0
C2/c        14    15.50       0.0
C2/c        14    15.81       7.8
C2/c        14    15.81       7.8
P21/c       28    15.45       9.0
P21/c       28    15.44       9.0
P212121     28    13.43      12.4
P21/c       28    14.57      12.5
P21/c       28    14.57      12.5
Cc          56    14.31      12.6
P212121     28    13.66      13.1
P212121     28    13.78      13.7

The lowest of them:
C2/c; a 8.739, b 9.723, c 6.260, α 90.0, β 125.3, γ 90.0
Sr 4e 0.500 0.133 0.750
V 4c 0.250 0.750 0.500
F 4e 0.500 0.676 0.750
F 8f 0.761 0.199 0.213
F 8f 0.642 0.921 0.009
Sr has 8 F at 2.47–2.55 Å; V has 6 F at 1.92–1.95 Å.

The lowest states of the two searches for SrVF7, in the potential:
group  atoms  Å³/atom  meV/atom
P-1       18    14.06       0.0
P-1       18    14.05       0.0
P-1       18    13.78       0.0
P-1       18    13.78       0.0
P-1       54    14.95       2.6
C2        18    13.54       4.3
C2        18    13.54       4.3
P1        18    13.41       8.7
P-1       36    13.35       9.1
P-1       36    13.35       9.2
P-1       36    13.37       9.2
P1        18    13.14       9.9

The lowest of them:
P-1; a 4.665, b 6.373, c 8.975, α 80.0, β 85.8, γ 74.4
Sr 2i 0.810 0.280 0.607
V 2i 0.345 0.815 0.824
F 2i 0.912 0.931 0.149
F 2i 0.910 0.335 0.118
F 2i 0.599 0.578 0.767
F 2i 0.185 0.882 0.628
F 2i 0.398 0.030 0.259
F 2i 0.490 0.774 0.999
F 2i 0.277 0.383 0.569
Sr has 8 F at 2.39–2.65 Å; V has 6 F at 1.71–1.89 Å.

The lowest states of the two searches for SrV2F9, in the potential:
group  atoms  Å³/atom  meV/atom
P21/m     24    13.23       0.0
P1        24    12.52       5.9
P1        24    12.63       7.1
P1        24    12.47       7.9
P-1       24    13.73       9.4
P-1       24    13.74       9.4
P1        48    12.56      10.0
P-1       24    13.77      10.8
P-1       24    13.78      11.7
P-1       48    13.74      12.0
P-1       24    13.84      12.3
P-1       24    13.81      12.9

The lowest of them:
P-1; a 6.660, b 7.265, c 7.304, α 90.0, β 116.1, γ 90.0
Sr 2i 0.540 0.250 0.145
V 1a 0.000 0.000 0.000
V 1c 0.000 0.500 0.000
V 2i 0.778 0.750 0.507
F 2i 0.078 0.250 0.955
F 2i 0.687 0.926 0.315
F 2i 0.869 0.946 0.715
F 2i 0.063 0.751 0.559
F 2i 0.310 0.427 0.685
F 2i 0.129 0.446 0.284
F 2i 0.471 0.252 0.457
F 2i 0.287 0.554 0.022
F 2i 0.286 0.946 0.020
Sr has 9 F at 2.46–2.76 Å; V has 6 F at 1.76–1.97 Å.

The lowest states of the two searches for SrV2F11, in the potential:
group  atoms  Å³/atom  meV/atom
P-1       28    13.52       0.0
P-1       56    13.66       0.8
P-1       28    13.99       2.4
P1        28    14.13       2.9
P-1       28    14.20       4.9
P-1       28    13.75       4.9
P-1       28    14.03       5.2
P-1       28    14.22       5.4
P1        28    16.36       8.2
P-1       28    13.50       9.5
P1        28    14.58      10.5
P1        28    14.73      11.3

The lowest of them:
P-1; a 4.939, b 7.129, c 11.462, α 78.1, β 79.8, γ 75.2
Sr 2i 0.076 0.277 0.901
V 2i 0.642 0.201 0.634
V 2i 0.408 0.773 0.847
F 2i 0.377 0.379 0.706
F 2i 0.761 0.612 0.830
F 2i 0.380 0.156 0.570
F 2i 0.477 0.804 0.996
F 2i 0.254 0.563 0.926
F 2i 0.760 0.352 0.512
F 2i 0.128 0.758 0.274
F 2i 0.133 0.019 0.389
F 2i 0.661 0.224 0.293
F 2i 0.049 0.927 0.896
F 2i 0.492 0.972 0.212
Sr has 10 F at 2.49–2.93 Å; V has 6 F at 1.69–2.05 Å.

The lowest states of the two searches for SrV2F12, in the potential:
group  atoms  Å³/atom  meV/atom
P-1       15    12.49       0.0
P-1       15    12.49       0.0
P-1       60    12.88       0.0
P21/c     60    12.90       0.1
P1        30    12.61       1.4
P-1       30    12.80       1.8
P1        30    12.86       1.8
P1        60    13.18       2.4
P1        60    13.00       2.7
P1        30    13.02       2.8
C2/c      30    12.62       3.1
Cc        30    12.85       3.1

The lowest of them:
P-1; a 4.604, b 4.637, c 8.983, α 79.9, β 88.3, γ 83.1
Sr 1c 0.000 0.500 0.000
V 2i 0.413 0.187 0.730
F 2i 0.837 0.486 0.280
F 2i 0.453 0.687 0.101
F 2i 0.330 0.638 0.380
F 2i 0.143 0.025 0.868
F 2i 0.646 0.860 0.782
F 2i 0.250 0.075 0.585
Sr has 12 F at 2.59–2.77 Å; V has 6 F at 1.70–1.87 Å.

The lowest states of the two searches for SrV3F13, in the potential:
group  atoms  Å³/atom  meV/atom
P-1       34    13.73       0.0
P-1       34    13.94       2.1
P1        34    14.07       3.6
P1        34    13.98       3.8
P1        34    14.07       3.8
P1        51    13.67       6.0
P1        51    13.67       6.0
P1        51    13.56       6.1
P-1       34    13.75       7.4
P1        51    13.83       8.2
P-1       34    13.52       9.5
P1        51    13.90       9.6

The lowest of them:
P-1; a 5.354, b 8.132, c 11.047, α 103.6, β 90.0, γ 93.2
Sr 2i 0.800 0.337 0.691
V 2i 0.729 0.748 0.052
V 2i 0.221 0.783 0.828
V 2i 0.729 0.792 0.595
F 2i 0.413 0.750 0.966
F 2i 0.442 0.304 0.818
F 2i 0.758 0.546 0.965
F 2i 0.329 0.023 0.882
F 2i 0.916 0.828 0.928
F 2i 0.534 0.753 0.733
F 2i 0.123 0.557 0.774
F 2i 0.989 0.227 0.855
F 2i 0.040 0.839 0.695
F 2i 0.688 0.010 0.647
F 2i 0.450 0.746 0.498
F 2i 0.910 0.806 0.458
F 2i 0.207 0.426 0.424
Sr has 7 F at 2.41–2.62 Å; V has 6 F at 1.72–1.98 Å.

The lowest states of the two searches for Sr2V2F11, in the potential:
group  atoms  Å³/atom  meV/atom
P-1       30    13.17       0.0
P-1       30    13.17       0.0
P-1       30    13.35       0.3
P-1       30    13.33       0.3
P-1       60    13.35       0.7
P1        60    13.24       1.1
P1        30    13.22       2.2
P-1       60    13.50       2.6
P-1       30    13.18       3.0
P-1       30    13.64       3.8
P-1       60    13.41       4.2
P1        60    13.21       4.2

The lowest of them:
P-1; a 4.874, b 7.269, c 11.746, α 78.1, β 82.1, γ 77.1
Sr 2i 0.070 0.777 0.418
Sr 2i 0.070 0.794 0.887
V 2i 0.612 0.712 0.652
V 2i 0.586 0.739 0.156
F 2i 0.657 0.727 0.809
F 2i 0.223 0.208 0.741
F 2i 0.029 0.437 0.388
F 2i 0.531 0.694 0.501
F 2i 0.470 0.552 0.278
F 2i 0.239 0.065 0.426
F 2i 0.237 0.853 0.682
F 2i 0.125 0.442 0.899
F 2i 0.380 0.698 0.053
F 2i 0.252 0.074 0.950
F 2i 0.265 0.911 0.205
Sr has 8 or 10 F at 2.42–2.87 Å; V has 6 F at 1.77–2.03 Å.

The lowest states of the two searches for Sr2V3F15, in the potential:
group  atoms  Å³/atom  meV/atom
C2/c      40    13.34       0.0
C2/c      40    13.34       0.0
C2/c      40    13.43       0.1
P1        40    13.41       0.5
C222      40    13.48       0.9
P-1       40    13.64       3.8
I-4m2     20    14.14       6.6
Cm        20    14.14       6.6
P1        40    14.13       7.1
Immm      20    14.12       7.3
C2/m      20    14.12       7.3
P21       40    13.95       8.2

The lowest of them:
C2/c; a 9.646, b 11.111, c 9.963, α 90.0, β 91.6, γ 90.0
Sr 4e 0.500 0.311 0.750
Sr 4e 0.500 0.714 0.750
V 8f 0.288 0.921 0.492
V 4d 0.250 0.250 0.500
F 8f 0.844 0.063 0.385
F 8f 0.676 0.916 0.501
F 8f 0.417 0.105 0.126
F 8f 0.595 0.115 0.633
F 8f 0.753 0.246 0.189
F 4c 0.250 0.750 0.500
F 8f 0.434 0.307 0.500
F 8f 0.853 0.056 0.640
Sr has 8 F at 2.47–2.65 Å; V has 6 F at 1.76–1.97 Å.
